# More states and competing phases in DFT: SrSn3PbTe9

DFT here is VASP in r²SCAN+rVV10.

SnTe, as DFT relaxed it:
Fm-3m; a 6.343, b 6.343, c 6.343, α 90.0, β 90.0, γ 90.0
Sn 4a 0.000 0.000 0.000
Te 4b 0.500 0.000 0.000
Sn has 6 Te at 3.17 Å.

The relaxation of SnTe on the coarser k-mesh, printed by the script:
step  energy/eV  volume/Å³  force/(eV/Å)  pressure/GPa  cycles
   1  -50.12001     65.701             0        -1.237      11
   2  -50.12673     64.395             0        -0.385      10
   3  -50.12753     63.806             0         0.011      12

VASP's OSZICAR for SnTe, on the final 6×6×6 k-mesh:
       N       E                     dE             d eps       ncg     rms          rms(c)
DAV:   1    -0.501198984588E+02   -0.50120E+02   -0.53419E-01  1328   0.743E+00    0.103E+00
DAV:   2    -0.501220037077E+02   -0.21052E-02   -0.38107E-02  1616   0.290E+00    0.924E-01
DAV:   3    -0.501244908102E+02   -0.24871E-02   -0.58782E-03  1376   0.750E-01    0.398E-01
DAV:   4    -0.501250918251E+02   -0.60101E-03   -0.13502E-03  1376   0.272E-01    0.865E-02
DAV:   5    -0.501248805652E+02    0.21126E-03   -0.45259E-04  1312   0.113E-01    0.438E-02
DAV:   6    -0.501248821173E+02   -0.15521E-05   -0.42828E-06  1392   0.327E-02    0.116E-02
DAV:   7    -0.501248743597E+02    0.77576E-05   -0.24792E-07  1280   0.301E-03    0.181E-03
DAV:   8    -0.501248666922E+02    0.76675E-05   -0.19201E-07  1184   0.239E-03    0.126E-03
DAV:   9    -0.501248633306E+02    0.33617E-05   -0.59589E-08  1088   0.151E-03    0.574E-04
DAV:  10    -0.501248638966E+02   -0.56607E-06   -0.14148E-08  1216   0.149E-03
   1 F= -.50124864E+02 E0= -.50124796E+02  d E =-.136562E-03

SnTe5Pb4, as DFT relaxed it:
R-3m; a 4.577, b 4.577, c 56.070, α 90.0, β 90.0, γ 120.0
Sn 3a 0.000 0.000 0.000
Te 6c 0.000 0.000 0.302
Te 3b 0.333 0.667 0.167
Te 6c 0.667 0.333 0.234
Pb 6c 0.333 0.667 0.066
Pb 6c 0.667 0.333 0.133
Sn has 6 Te at 3.19 Å; Pb has 6 Te at 3.25–3.26 Å.

The relaxation of SnTe5Pb4 on the coarser k-mesh, printed by the script:
step   energy/eV  volume/Å³  force/(eV/Å)  pressure/GPa  cycles
   1   -377.2126    347.858        0.1023        -1.065      11
   2  -377.24105    340.947        0.1004        -0.198       9
   3  -377.24821    339.218        0.0101         0.004      13
   4  -377.25016    339.116        0.0059         0.019      12

VASP's OSZICAR for SnTe5Pb4, on the final 6×6×2 k-mesh:
       N       E                     dE             d eps       ncg     rms          rms(c)
DAV:   1    -0.377273339058E+03   -0.37727E+03   -0.16897E+00  4104   0.119E+01    0.160E+00
DAV:   2    -0.377295304517E+03   -0.21965E-01   -0.22684E-01  5674   0.413E+00    0.165E+00
DAV:   3    -0.377296436647E+03   -0.11321E-02   -0.47735E-03  4848   0.506E-01    0.155E+00
DAV:   4    -0.377300123916E+03   -0.36873E-02   -0.20688E-02  4070   0.122E+00    0.393E-01
DAV:   5    -0.377300191834E+03   -0.67918E-04   -0.21611E-03  5092   0.463E-01    0.163E-01
DAV:   6    -0.377300165366E+03    0.26468E-04   -0.13321E-04  4264   0.773E-02    0.152E-01
DAV:   7    -0.377300011406E+03    0.15396E-03   -0.96065E-05  4148   0.109E-01    0.668E-02
DAV:   8    -0.377299993617E+03    0.17789E-04   -0.27746E-05  3992   0.513E-02    0.247E-02
DAV:   9    -0.377299988305E+03    0.53120E-05   -0.12326E-06  2254   0.145E-02    0.177E-02
DAV:  10    -0.377299979262E+03    0.90431E-05   -0.67317E-07  1940   0.179E-02    0.194E-03
DAV:  11    -0.377299977513E+03    0.17497E-05   -0.51851E-07  2008   0.125E-02
   1 F= -.37729998E+03 E0= -.37729998E+03  d E =-.731569E-16

Sn4Te5Pb, as DFT relaxed it:
R3m; a 4.500, b 4.500, c 55.939, α 90.0, β 90.0, γ 120.0
Sn 3a 0.667 0.333 0.233
Sn 3a 0.667 0.333 0.031
Sn 3a 0.000 0.000 0.299
Sn 3a 0.000 0.000 0.097
Te 3a 0.667 0.333 0.328
Te 3a 0.667 0.333 0.127
Te 3a 0.333 0.667 0.263
Te 3a 0.333 0.667 0.061
Te 3a 0.000 0.000 0.197
Pb 3a 0.333 0.667 0.165
Sn has 6 Te at 3.08–3.30 Å; Pb has 6 Te at 3.14–3.38 Å.

The relaxation of Sn4Te5Pb on the coarser k-mesh, printed by the script:
step   energy/eV  volume/Å³  force/(eV/Å)  pressure/GPa  cycles
   1  -282.19766    330.981        0.1157        -0.707      12
   2  -282.20625    324.405        0.0965         0.191      13
   3  -282.01692    307.293        0.3568         3.908      14
   4  -282.21002     324.31        0.0521         0.211      15
   5  -282.22485    323.079        0.2621         0.485      13
   6  -282.11297    320.361        0.7697         1.965      12
   7  -282.23895    323.485        0.2668         0.468      12
   8   -282.2684    325.371         0.336         1.057      13
   9  -282.29056    326.219        0.1656         0.484      14
  10  -282.30348    328.285        0.0939          0.35      11
  11   -282.3101    331.875        0.0446         0.054      11
  12  -282.31048    331.749        0.0146         0.243      14
  13  -282.30956    332.709         0.058         0.053      12
  14  -282.31032    332.661        0.0154         0.146      13
  15  -282.30993    333.336        0.0102         0.017      12
  16  -282.27587    333.336        0.1441        -0.186      14
  17  -282.28708    326.708        0.1507         0.482      13
  18  -282.30696    326.933        0.0316          0.16      11
  19  -282.30883    327.267        0.0156        -0.033      12
  20  -282.30935    326.935        0.0057        -0.004      15

VASP's OSZICAR for Sn4Te5Pb, on the final 6×6×2 k-mesh:
       N       E                     dE             d eps       ncg     rms          rms(c)
DAV:   1    -0.282260058821E+03   -0.28226E+03   -0.25493E+00  4960   0.181E+01    0.201E+00
DAV:   2    -0.282290568191E+03   -0.30509E-01   -0.23876E-01  5688   0.673E+00    0.169E+00
DAV:   3    -0.282302575076E+03   -0.12007E-01   -0.39312E-02  5680   0.262E+00    0.105E+00
DAV:   4    -0.282309658210E+03   -0.70831E-02   -0.30612E-02  5480   0.156E+00    0.136E-01
DAV:   5    -0.282309640149E+03    0.18061E-04   -0.16220E-03  5616   0.793E-01    0.723E-02
DAV:   6    -0.282309456258E+03    0.18389E-03   -0.26941E-04  5768   0.258E-01    0.456E-02
DAV:   7    -0.282309127459E+03    0.32880E-03   -0.12985E-04  5144   0.155E-01    0.170E-02
DAV:   8    -0.282309040261E+03    0.87198E-04   -0.10224E-05  3272   0.521E-02    0.642E-03
DAV:   9    -0.282308999520E+03    0.40742E-04   -0.17032E-06  2520   0.302E-02    0.244E-03
DAV:  10    -0.282308991758E+03    0.77618E-05   -0.98710E-07  2272   0.351E-02    0.110E-03
DAV:  11    -0.282308987445E+03    0.43129E-05   -0.80200E-07  2208   0.226E-02    0.738E-04
DAV:  12    -0.282308985890E+03    0.15553E-05   -0.72030E-07  2112   0.242E-02
   1 F= -.28230899E+03 E0= -.28230899E+03  d E =-.113471E-14

TePb, as DFT relaxed it:
Fm-3m; a 6.498, b 6.498, c 6.498, α 90.0, β 90.0, γ 90.0
Te 4a 0.000 0.000 0.000
Pb 4b 0.500 0.000 0.000
Pb has 6 Te at 3.25 Å.

The relaxation of TePb on the coarser k-mesh, printed by the script:
step  energy/eV  volume/Å³  force/(eV/Å)  pressure/GPa  cycles
   1  -81.79437     69.989             0        -0.821       9
   2  -81.79779     68.599             0         0.033      10

VASP's OSZICAR for TePb, on the final 6×6×6 k-mesh:
       N       E                     dE             d eps       ncg     rms          rms(c)
DAV:   1    -0.817985239312E+02   -0.81799E+02   -0.39967E-01  1184   0.525E+00    0.877E-01
DAV:   2    -0.817977099450E+02    0.81399E-03   -0.12084E-02  1392   0.811E-01    0.605E-01
DAV:   3    -0.817980013163E+02   -0.29137E-03   -0.37405E-03  1312   0.489E-01    0.217E-01
DAV:   4    -0.817980127697E+02   -0.11453E-04   -0.42773E-04  1328   0.872E-02    0.459E-02
DAV:   5    -0.817980139693E+02   -0.11995E-05   -0.11273E-05  1392   0.212E-02    0.133E-02
DAV:   6    -0.817980172291E+02   -0.32598E-05   -0.91086E-07  1328   0.125E-02    0.891E-03
DAV:   7    -0.817980175209E+02   -0.29184E-06   -0.54836E-07  1312   0.491E-03
   1 F= -.81798018E+02 E0= -.81798018E+02  d E =-.725763E-18

Sn4Te5, as DFT relaxed it:
P-3m1; a 4.335, b 4.335, c 17.575, α 90.0, β 90.0, γ 120.0
Sn 2c 0.000 0.000 0.827
Sn 2d 0.333 0.667 0.608
Te 1b 0.000 0.000 0.500
Te 2d 0.667 0.333 0.709
Te 2d 0.333 0.667 0.918
Sn has 6 Te at 2.97–3.25 Å.

The relaxation of Sn4Te5 on the coarser k-mesh, printed by the script:
step   energy/eV  volume/Å³  force/(eV/Å)  pressure/GPa  cycles
   1  -225.80531    294.912        0.1229        -0.968      12
   2  -225.82108    289.036        0.1267        -0.453      14
   3  -225.83958    284.512        0.0557         0.367      12
   4  -225.84383    285.959        0.0083         0.006      11

VASP's OSZICAR for Sn4Te5, on the final 9×9×2 k-mesh:
       N       E                     dE             d eps       ncg     rms          rms(c)
DAV:   1    -0.226508740074E+03   -0.22651E+03   -0.55006E+00  5152   0.212E+01    0.266E+00
DAV:   2    -0.226392701984E+03    0.11604E+00   -0.12889E+01  5048   0.203E+01    0.281E+00
DAV:   3    -0.225747472549E+03    0.64523E+00   -0.22417E+00  5232   0.114E+01    0.138E+00
DAV:   4    -0.225803529972E+03   -0.56057E-01   -0.30952E-01  4896   0.242E+00    0.147E+00
DAV:   5    -0.225806268687E+03   -0.27387E-02   -0.97454E-03  5144   0.132E+00    0.147E+00
DAV:   6    -0.225800292649E+03    0.59760E-02   -0.27062E-03  5232   0.483E-01    0.188E+00
DAV:   7    -0.225807287343E+03   -0.69947E-02   -0.15998E-01  4392   0.381E+00    0.284E+00
DAV:   8    -0.225809069975E+03   -0.17826E-02   -0.22216E-02  5040   0.127E+00    0.245E+00
DAV:   9    -0.225808572309E+03    0.49767E-03   -0.59070E-04  5024   0.318E-01    0.241E+00
DAV:  10    -0.225808529539E+03    0.42770E-04   -0.47032E-05  4152   0.961E-02    0.238E+00
DAV:  11    -0.225810574971E+03   -0.20454E-02   -0.40293E-03  4176   0.864E-01    0.148E+00
DAV:  12    -0.225813407402E+03   -0.28324E-02   -0.84779E-03  4528   0.879E-01    0.408E-01
DAV:  13    -0.225813578651E+03   -0.17125E-03   -0.78946E-04  4824   0.328E-01    0.475E-01
DAV:  14    -0.225813719531E+03   -0.14088E-03   -0.75349E-05  4824   0.171E-01    0.380E-01
DAV:  15    -0.225813611841E+03    0.10769E-03   -0.18372E-05  3376   0.971E-02    0.426E-01
DAV:  16    -0.225813818431E+03   -0.20659E-03   -0.12963E-04  4848   0.325E-01    0.489E-01
DAV:  17    -0.225814186956E+03   -0.36853E-03   -0.24654E-04  4784   0.145E-01    0.311E-01
DAV:  18    -0.225814361447E+03   -0.17449E-03   -0.10894E-04  4304   0.766E-02    0.243E-01
DAV:  19    -0.225814438027E+03   -0.76580E-04   -0.86816E-06  2528   0.589E-02    0.232E-01
DAV:  20    -0.225814727266E+03   -0.28924E-03   -0.33626E-04  5096   0.169E-01    0.646E-02
DAV:  21    -0.225814809256E+03   -0.81991E-04   -0.62940E-05  4104   0.606E-02    0.490E-02
DAV:  22    -0.225814817910E+03   -0.86534E-05   -0.10743E-06  1896   0.313E-02    0.449E-02
DAV:  23    -0.225814815172E+03    0.27378E-05   -0.94041E-07  1752   0.261E-02    0.381E-02
DAV:  24    -0.225814765934E+03    0.49238E-04   -0.22515E-06  1832   0.367E-02    0.202E-02
DAV:  25    -0.225814765732E+03    0.20282E-06   -0.14398E-06  1740   0.309E-02
   1 F= -.22581477E+03 E0= -.22580632E+03  d E =-.168883E-01

SnTe6Pb5, as DFT relaxed it:
C2/m; a 7.929, b 13.735, c 7.918, α 90.0, β 109.4, γ 90.0
Sn 2a 0.000 0.000 0.000
Te 8j 0.254 0.336 0.754
Te 4i 0.755 0.000 0.249
Pb 4h 0.000 0.169 0.500
Pb 4g 0.000 0.334 0.000
Pb 2d 0.500 0.000 0.500
Sn has 6 Te at 3.19–3.20 Å; Pb has 6 Te at 3.23–3.27 Å.

The relaxation of SnTe6Pb5 on the coarser k-mesh, printed by the script:
step   energy/eV  volume/Å³  force/(eV/Å)  pressure/GPa  cycles
   1  -459.06459    417.252         0.021        -1.066       7
   2  -459.09894    408.962        0.0129        -0.238      10
   3  -459.10067    406.597        0.0023         0.001      10

VASP's OSZICAR for SnTe6Pb5, on the final 4×4×3 k-mesh:
       N       E                     dE             d eps       ncg     rms          rms(c)
DAV:   1    -0.459044751871E+03   -0.45904E+03   -0.21539E+00  3864   0.146E+01    0.195E+00
DAV:   2    -0.459064161273E+03   -0.19409E-01   -0.23968E-01  5360   0.398E+00    0.177E+00
DAV:   3    -0.459068446105E+03   -0.42848E-02   -0.15489E-02  4104   0.113E+00    0.809E-01
DAV:   4    -0.459069829561E+03   -0.13835E-02   -0.59535E-03  4500   0.557E-01    0.119E-01
DAV:   5    -0.459069605687E+03    0.22387E-03   -0.54489E-04  4156   0.280E-01    0.308E-02
DAV:   6    -0.459069606829E+03   -0.11419E-05   -0.84179E-05  3898   0.115E-01    0.136E-02
DAV:   7    -0.459069610597E+03   -0.37680E-05   -0.41795E-06  2102   0.272E-02    0.754E-03
DAV:   8    -0.459069591660E+03    0.18937E-04   -0.20952E-06  2130   0.211E-02    0.158E-03
DAV:   9    -0.459069592401E+03   -0.74033E-06   -0.73690E-07  1820   0.175E-02
   1 F= -.45906959E+03 E0= -.45906959E+03  d E =-.331224E-39

Sn2Te3Pb, as DFT relaxed it:
Immm; a 4.541, b 6.325, c 13.625, α 90.0, β 90.0, γ 90.0
Sn 4i 0.000 0.000 0.834
Te 4j 0.000 0.500 0.829
Te 2b 0.500 0.000 0.000
Pb 2c 0.500 0.500 0.000
Sn has 6 Te at 3.16–3.20 Å; Pb has 6 Te at 3.16–3.25 Å.

The relaxation of Sn2Te3Pb on the coarser k-mesh, printed by the script:
step   energy/eV  volume/Å³  force/(eV/Å)  pressure/GPa  cycles
   1  -182.13195     201.59        0.0152        -1.294      13
   2    -182.154    197.585        0.0146        -0.428       8
   3  -182.16791    195.398         0.007         0.076      11
   4  -182.16888    195.655        0.0032         0.032      11

VASP's OSZICAR for Sn2Te3Pb, on the final 6×4×4 k-mesh:
       N       E                     dE             d eps       ncg     rms          rms(c)
DAV:   1    -0.181975139211E+03   -0.18198E+03   -0.12592E+00  5032   0.119E+01    0.185E+00
DAV:   2    -0.181991992523E+03   -0.16853E-01   -0.10131E-01  4952   0.234E+00    0.126E+00
DAV:   3    -0.181999828216E+03   -0.78357E-02   -0.27710E-02  4672   0.132E+00    0.215E-01
DAV:   4    -0.181999821995E+03    0.62213E-05   -0.33391E-03  5016   0.450E-01    0.120E-01
DAV:   5    -0.181999340124E+03    0.48187E-03   -0.49344E-04  4512   0.172E-01    0.752E-02
DAV:   6    -0.181999551649E+03   -0.21152E-03   -0.97966E-05  3816   0.866E-02    0.172E-02
DAV:   7    -0.181999439380E+03    0.11227E-03   -0.19731E-05  3520   0.603E-02    0.981E-03
DAV:   8    -0.181999424549E+03    0.14831E-04   -0.87394E-07  2352   0.219E-02    0.502E-03
DAV:   9    -0.181999420575E+03    0.39738E-05   -0.54231E-07  2128   0.164E-02    0.733E-04
DAV:  10    -0.181999415468E+03    0.51066E-05   -0.34917E-07  2080   0.208E-02    0.707E-04
DAV:  11    -0.181999416903E+03   -0.14343E-05   -0.27990E-07  1984   0.130E-02
   1 F= -.18199942E+03 E0= -.18199942E+03  d E =-.123259E-12
